# HSE06 in a strained film for S1: Mg3TeI10

Its self-consistent runs, the preliminary ones and those for corrections included. Energies and band edges depend on the cutoff and k-points, and different programs and functionals share no zero. A gap that is reported also takes in k-points off these meshes
| Program | Functional | Cutoff (eV) | Cell | Å³/atom | k-points | Energy (eV) | Band edges on its mesh (eV) | Pressure (GPa) | Largest force (eV/Å) |
| --- | --- | --- | --- | --- | --- | --- | --- | --- | --- |
| Our DFT code | r2scan+rvv10 | 500 | Mg6Te2I20 | 37.152 | 26 | −176083.32940 | 4.5857 6.7058 | −0.070 | 0.0017 |
| Our DFT code | r2scan+rvv10 | 500 | Mg6Te2I20 | 37.526 | 26 | −176083.31185 | 4.4595 6.5911 | −0.255 | 0.0013 |
| Our DFT code | r2scan+rvv10 | 500 | Mg6Te2I20 | 37.526 | 26 | −176083.31255 | 4.4529 6.5954 | −0.246 | 0.0016 |
| Our DFT code | r2scan+rvv10 | 500 | Mg6Te2I20 | 37.526 | 26 | −176083.31846 | 4.4652 6.5842 | −0.170 | 0.0016 |
| Our DFT code | r2scan+rvv10 | 500 | Mg6Te2I20 | 37.152 | 26 | −176083.32464 | 4.5857 6.7092 | −0.065 | 0.0018 |
| Our DFT code | r2scan+rvv10 | 500 | Mg6Te2I20 | 37.152 | 26 | −176083.32523 | 4.5825 6.7064 | −0.065 | 0.0014 |
| Our DFT code | r2scan+rvv10 | 500 | Mg6Te2I20 | 37.152 | 26 | −176083.32011 | 4.5916 6.7050 | −0.065 | 0.0011 |
| Our DFT code | r2scan+rvv10 | 500 | Mg6Te2I20 | 36.882 | 26 | −176083.32502 | 4.6855 6.7859 | 0.094 | 0.0015 |
| Our DFT code | r2scan+rvv10 | 500 | Mg6Te2I20 | 37.424 | 26 | −176083.31825 | 4.4876 6.6261 | −0.225 | 0.0012 |
| Our DFT code | hse06 | 500 | Mg6Te2I20 | 37.152 | 4 | −175885.94035 | 4.2865 6.8675 |  |  |
| Our DFT code | r2scan+rvv10 | 500 | Mg6Te2I20 | 36.882 | 7 | −176083.32581 | 4.6856 6.7883 |  |  |
| Our DFT code | r2scan+rvv10 | 500 | Mg6Te2I20 | 37.152 | 7 | −176083.33019 | 4.5858 6.7082 |  |  |
| Our DFT code | r2scan+rvv10 | 500 | Mg6Te2I20 | 37.424 | 7 | −176083.31900 | 4.4877 6.6287 |  |  |
| Our DFT code | hse06 | 500 | Mg6Te2I20 | 36.882 | 4 | −175885.90900 | 4.3780 6.9549 |  |  |
| Our DFT code | hse06 | 500 | Mg6Te2I20 | 37.152 | 4 | −175885.94361 | 4.2836 6.8759 |  |  |
| Our DFT code | hse06 | 500 | Mg6Te2I20 | 37.424 | 4 | −175885.96394 | 4.1902 6.7974 |  |  |
